# A search for the first reaction for S2: Zr5Po4F12

Its self-consistent runs, the preliminary ones and those for corrections included. Energies and band edges depend on the cutoff and k-points, and different programs and functionals share no zero. More runs aren't shown, and the results use them
| Program | Functional | Cutoff (eV) | Cell | Å³/atom | k-points | Energy (eV) | Pressure (GPa) | Largest force (eV/Å) |
| --- | --- | --- | --- | --- | --- | --- | --- | --- |
| VASP | r2scan+rvv10 (spin) | 500 | Zr4F16 | 12.027 | 11 | −224.07133 |  | 0.0439 |
| VASP | r2scan+rvv10 | 600 | Zr4F16 | 11.858 | 6 | −224.08646 | −0.092 | 0.0165 |
| VASP | r2scan+rvv10 | 600 | Zr4F16 | 11.858 | 32 | −224.08628 | −0.094 | 0.0166 |
| VASP | r2scan+rvv10 (spin) | 500 | Ca10F5 | 28.522 | 6 | −161.09037 |  | 0.1513 |
| VASP | r2scan+rvv10 (spin) | 600 | Ca10F5 | 28.140 | 13 | −161.16103 | 0.007 | 0.0231 |
| VASP | r2scan+rvv10 | 500 | Ca10F5 | 28.140 | 21 | −160.84775 |  | 0.0912 |
| VASP | r2scan+rvv10 (spin) | 500 | Ca10F5 | 28.140 | 21 | −161.13149 |  | 0.0385 |
| VASP | r2scan+rvv10 (spin) | 600 | Ca10F5 | 28.140 | 36 | −161.15328 | −0.010 | 0.0394 |
| VASP | r2scan+rvv10 (spin) | 500 | Ca2F6 | 11.819 | 18 | −65.28829 |  | 0.0969 |
| VASP | r2scan+rvv10 (spin) | 600 | Ca2F6 | 11.754 | 32 | −65.27925 | −0.020 | 0.0066 |
| VASP | r2scan+rvv10 | 500 | Ca2F6 | 11.754 | 48 | −65.31796 |  | 0.0133 |
| VASP | r2scan+rvv10 (spin) | 500 | Ca2F6 | 11.754 | 48 | −65.28390 |  | 0.0110 |
| VASP | r2scan+rvv10 (spin) | 500 | Ca2F6 | 11.754 | 48 | −65.28541 |  | 0.0081 |
| VASP | r2scan+rvv10 (spin) | 500 | Ca2F6 | 11.754 | 48 | −65.31796 |  | 0.0141 |
| VASP | r2scan+rvv10 (spin) | 500 | Ca4F12 | 11.754 | 42 | −130.63603 |  | 0.0121 |
| VASP | r2scan+rvv10 (spin) | 500 | Ca2F6 | 11.754 | 53 | −65.28646 |  | 0.0108 |
| VASP | r2scan+rvv10 (spin) | 500 | Ca4F12 | 11.754 | 28 | −130.64431 |  | 0.0169 |
| VASP | r2scan+rvv10 | 600 | Ca2F6 | 11.754 | 138 | −65.28955 | −0.586 | 0.0094 |
| VASP | r2scan+rvv10 (spin) | 500 | Ca1F2 | 13.533 | 10 | −30.16720 |  | 0.0000 |
| VASP | r2scan+rvv10 | 600 | Ca1F2 | 13.219 | 8 | −30.17696 | 0.033 | 0.0000 |
| VASP | r2scan+rvv10 | 600 | Ca1F2 | 13.219 | 29 | −30.17706 | 0.017 | 0.0000 |
| VASP | r2scan+rvv10 (spin) | 500 | Ca4F8 | 12.305 | 12 | −120.42224 |  | 0.0464 |
| VASP | r2scan+rvv10 | 600 | Ca4F8 | 12.062 | 10 | −120.42164 | −0.067 | 0.0078 |
| VASP | r2scan+rvv10 | 600 | Ca4F8 | 12.062 | 36 | −120.42181 | −0.010 | 0.0057 |
| VASP | r2scan+rvv10 (spin) | 500 | Ca2F4 | 15.940 | 12 | −59.77253 |  | 0.0643 |
| VASP | r2scan+rvv10 | 600 | Ca2F4 | 15.615 | 9 | −59.76114 | 0.026 | 0.0021 |
| VASP | r2scan+rvv10 | 600 | Ca2F4 | 15.615 | 33 | −59.76117 | 0.016 | 0.0021 |
| VASP | r2scan+rvv10 (spin) | 500 | Zr2Ca2F12 | 11.740 | 11 | −172.94232 |  | 0.0288 |
| VASP | r2scan+rvv10 | 600 | Zr2Ca2F12 | 11.734 | 9 | −172.94731 | 0.003 | 0.0006 |
| VASP | r2scan+rvv10 | 600 | Zr2Ca2F12 | 11.734 | 40 | −172.94770 | 0.007 | 0.0005 |
| VASP | r2scan+rvv10 (spin) | 500 | Ca10Zr6F44 | 12.199 | 5 | −640.06417 |  | 0.1591 |
| VASP | r2scan+rvv10 | 600 | Ca10Zr6F44 | 11.979 | 5 | −640.11383 | 0.041 | 0.0314 |
| VASP | r2scan+rvv10 | 600 | Ca10Zr6F44 | 11.979 | 12 | −640.11345 | 0.058 | 0.0307 |
